# A search for the first reaction for F1-1: GdHoScSnBr11

Its self-consistent runs, the preliminary ones and those for corrections included. Energies and band edges depend on the cutoff and k-points, and different programs and functionals share no zero
| Program | Functional | Cutoff (eV) | Cell | Å³/atom | k-points | Energy (eV) | Pressure (GPa) | Largest force (eV/Å) |
| --- | --- | --- | --- | --- | --- | --- | --- | --- |
| VASP | r2scan+rvv10 (spin, 4f in the core) | 500 | Ho2Br6 | 38.168 | 10 | −160.58061 |  | 0.0563 |
| VASP | r2scan+rvv10 (4f in the core) | 600 | Ho2Br6 | 33.964 | 7 | −160.69131 | 0.028 | 0.0045 |
| VASP | r2scan+rvv10 (4f in the core) | 600 | Ho2Br6 | 34.064 | 8 | −160.68708 | −0.004 | 0.0008 |
| VASP | r2scan+rvv10 (4f in the core) | 600 | Ho2Br6 | 34.064 | 27 | −160.69196 | 0.004 | 0.0028 |
| VASP | r2scan+rvv10 (spin) | 500 | Sc2Br6 | 32.650 | 5 | −121.11673 |  | 0.0430 |
| VASP | r2scan+rvv10 | 600 | Sc2Br6 | 30.027 | 4 | −121.20577 | −0.030 | 0.0059 |
| VASP | r2scan+rvv10 | 600 | Sc2Br6 | 30.011 | 4 | −121.20612 | 0.006 | 0.0011 |
| VASP | r2scan+rvv10 | 600 | Sc2Br6 | 30.011 | 18 | −121.20634 | 0.012 | 0.0021 |
| VASP | r2scan+rvv10 (spin) | 500 | Sn4Br8 | 33.691 | 8 | −211.73754 |  | 0.0690 |
| VASP | r2scan+rvv10 | 600 | Sn4Br8 | 31.122 | 6 | −211.87918 | 0.029 | 0.0049 |
| VASP | r2scan+rvv10 | 600 | Sn4Br8 | 31.122 | 18 | −211.85455 | 0.065 | 0.0172 |
| VASP | r2scan+rvv10 (spin) | 500 | Br6Gd1Sc1 | 37.373 | 10 | −148.26413 |  | 0.0545 |
| VASP | r2scan+rvv10 (spin) | 600 | Br6Gd1Sc1 | 32.891 | 7 | −148.41869 | −0.034 | 0.0078 |
| VASP | r2scan+rvv10 (spin) | 600 | Br6Gd1Sc1 | 32.801 | 8 | −148.41467 | 0.003 | 0.0025 |
| VASP | r2scan+rvv10 (spin) | 500 | Br12Gd2Sc2 | 32.801 | 6 | −296.78933 |  | 0.0053 |
| VASP | r2scan+rvv10 (spin) | 500 | Br6Gd1Sc1 | 32.801 | 11 | −148.39462 |  | 0.0033 |
| VASP | r2scan+rvv10 (spin) | 500 | Br6Gd1Sc1 | 32.801 | 10 | −148.39558 |  | 0.0033 |
| VASP | r2scan+rvv10 (spin) | 500 | Br12Gd2Sc2 | 32.801 | 8 | −296.78919 |  | 0.0045 |
| VASP | r2scan+rvv10 (spin) | 500 | Br6Gd1Sc1 | 32.801 | 12 | −148.39452 |  | 0.0031 |
| VASP | r2scan+rvv10 (spin) | 600 | Br6Gd1Sc1 | 32.801 | 33 | −148.41973 | −0.009 | 0.0035 |
| VASP | r2scan+rvv10 (spin) | 500 | Br6Gd1Sc1 | 37.373 | 22 | −148.26437 |  | 0.0548 |
| VASP | r2scan+rvv10 (spin) | 500 | Br12Gd2Sc2 | 37.373 | 14 | −296.53026 |  | 0.0527 |
| VASP | r2scan+rvv10 (spin) | 500 | Br6Gd1Sc1 | 37.373 | 24 | −148.26436 |  | 0.0548 |
| VASP | r2scan+rvv10 (spin) | 500 | Sn4Br16 | 39.687 | 5 | −321.05590 |  | 0.0317 |
| VASP | r2scan+rvv10 | 600 | Sn4Br16 | 35.708 | 4 | −321.23352 | 0.039 | 0.0178 |
| VASP | r2scan+rvv10 | 600 | Sn4Br16 | 35.708 | 13 | −321.25050 | 0.039 | 0.0218 |
| VASP | r2scan+rvv10 (spin) | 500 | Sc2Br2O2 | 20.943 | 15 | −83.28025 |  | 0.0775 |
| VASP | r2scan+rvv10 | 600 | Sc2Br2O2 | 20.201 | 12 | −83.30991 | −0.040 | 0.0019 |
| VASP | r2scan+rvv10 | 600 | Sc2Br2O2 | 20.201 | 40 | −83.31302 | −0.040 | 0.0019 |
| VASP | r2scan+rvv10 (spin, 4f in the core) | 500 | Ho2Br2O2 | 20.569 | 12 | −122.66139 |  | 0.4275 |
| VASP | r2scan+rvv10 (4f in the core) | 600 | Ho2Br2O2 | 19.907 | 9 | −122.70259 | −0.008 | 0.0023 |
| VASP | r2scan+rvv10 (4f in the core) | 600 | Ho2Br2O2 | 19.907 | 30 | −122.70359 | −0.014 | 0.0041 |
